# Searches of neighbouring compositions: Sc3Si2As3F32

DFT here is VASP in r²SCAN+rVV10. “The potential” is a learned interatomic potential.

Sc2SiF10, as DFT relaxed it:
P21; a 5.486, b 5.216, c 11.614, α 90.0, β 103.6, γ 90.0
Sc 2a 0.432 0.519 0.365
Sc 2a 0.745 0.020 0.991
Si 2a 0.913 0.019 0.328
F 2a 0.162 0.519 0.825
F 2a 0.659 0.019 0.817
F 2a 0.690 0.787 0.320
F 2a 0.500 0.769 0.500
F 2a 0.129 0.252 0.320
F 2a 0.927 0.350 0.000
F 2a 0.310 0.753 0.681
F 2a 0.428 0.190 0.000
F 2a 0.015 0.520 0.529
F 2a 0.872 0.286 0.680
Sc has 6 or 7 F at 1.96–2.14 Å; Si has 6 F at 1.62–1.72 Å.

The relaxation of Sc2SiF10 on the coarser k-mesh, printed by the script:
step   energy/eV  volume/Å³  force/(eV/Å)  pressure/GPa  cycles
   1  -229.98281    322.165        0.4513         1.028       9
   2  -230.00268    322.981        0.0209         0.026      11

VASP's OSZICAR for Sc2SiF10, on the final 5×5×2 k-mesh:
       N       E                     dE             d eps       ncg     rms          rms(c)
DAV:   1    -0.230139925801E+03   -0.23014E+03   -0.48097E+00  7936   0.206E+01    0.319E+00
DAV:   2    -0.230010010099E+03    0.12992E+00   -0.37258E-01  8664   0.705E+00    0.223E+00
DAV:   3    -0.230003993391E+03    0.60167E-02   -0.88837E-02  8664   0.207E+00    0.120E+00
DAV:   4    -0.230005052884E+03   -0.10595E-02   -0.23789E-02  8416   0.155E+00    0.298E-01
DAV:   5    -0.230003697794E+03    0.13551E-02   -0.46043E-03  8824   0.740E-01    0.835E-02
DAV:   6    -0.230003763080E+03   -0.65286E-04   -0.11292E-03  8352   0.280E-01    0.576E-02
DAV:   7    -0.230003737611E+03    0.25469E-04   -0.11751E-04  8200   0.115E-01    0.239E-02
DAV:   8    -0.230003736203E+03    0.14077E-05   -0.11650E-05  4112   0.437E-02
   1 F= -.23000374E+03 E0= -.23000374E+03  d E =-.194414E-18

Sc3SiF13, as DFT relaxed it:
P63mc; a 7.844, b 7.844, c 8.018, α 90.0, β 90.0, γ 120.0
Sc 6c 0.000 0.500 0.693
Si 2a 0.000 0.000 0.996
F 6c 0.477 0.955 0.442
F 6c 0.110 0.890 0.442
F 6c 0.785 0.570 0.658
F 6c 0.216 0.432 0.725
F 2a 0.000 0.000 0.191
Sc has 6 F at 2.02–2.04 Å; Si has 4 F at 1.55–1.56 Å.

The relaxation of Sc3SiF13 on the coarser k-mesh, printed by the script:
step   energy/eV  volume/Å³  force/(eV/Å)  pressure/GPa  cycles
   1  -307.90803    432.902        0.4459         0.474      10
   2   -307.9254      424.3        0.4672         1.211      10
   3  -307.94608    427.221        0.0314        -0.139      13

VASP's OSZICAR for Sc3SiF13, on the final 4×4×3 k-mesh:
       N       E                     dE             d eps       ncg     rms          rms(c)
DAV:   1    -0.308258996676E+03   -0.30826E+03   -0.60440E+00  4624   0.186E+01    0.401E+00
DAV:   2    -0.307959342138E+03    0.29965E+00   -0.74150E-01  4720   0.852E+00    0.235E+00
DAV:   3    -0.307954127961E+03    0.52142E-02   -0.18164E-01  5112   0.267E+00    0.133E+00
DAV:   4    -0.307955736983E+03   -0.16090E-02   -0.47964E-02  4960   0.177E+00    0.409E-01
DAV:   5    -0.307952871238E+03    0.28657E-02   -0.14438E-02  4912   0.970E-01    0.112E-01
DAV:   6    -0.307952872703E+03   -0.14648E-05   -0.16244E-03  4832   0.364E-01    0.820E-02
DAV:   7    -0.307952793093E+03    0.79610E-04   -0.90723E-05  4072   0.899E-02    0.467E-02
DAV:   8    -0.307952776720E+03    0.16373E-04   -0.25003E-04  4648   0.109E-01    0.210E-02
DAV:   9    -0.307952770454E+03    0.62660E-05   -0.28933E-05  2472   0.732E-02
   1 F= -.30795277E+03 E0= -.30795277E+03  d E =-.279075E-26

Sc2Si2AsF19, as DFT relaxed it:
P1; a 5.451, b 5.535, c 10.747, α 84.3, β 86.8, γ 75.0
Sc 0.163 0.194 0.498
Sc 0.751 0.760 0.647
Si 0.351 0.345 0.743
Si 0.976 0.903 0.993
As 0.363 0.252 0.221
F 0.847 0.183 0.952
F 0.397 0.380 0.581
F 0.874 0.492 0.532
F 0.147 0.177 0.707
F 0.078 0.351 0.149
F 0.445 0.889 0.547
F 0.993 0.859 0.138
F 0.248 0.829 0.931
F 0.816 0.737 0.941
F 0.217 0.038 0.327
F 0.600 0.077 0.743
F 0.105 0.617 0.726
F 0.485 0.477 0.143
F 0.621 0.148 0.317
F 0.563 0.524 0.750
F 0.306 0.315 0.890
F 0.224 0.454 0.347
F 0.476 0.020 0.124
F 0.920 0.983 0.537
Sc has 6 or 7 F at 1.97–2.24 Å; Si has 4 or 6 F at 1.56–1.74 Å; As has 6 F at 1.69–1.86 Å.

The relaxation of Sc2Si2AsF19 on the coarser k-mesh, printed by the script:
step   energy/eV  volume/Å³  force/(eV/Å)  pressure/GPa  cycles
   1  -193.33894     321.95        0.6803         1.701      10
   2  -193.35097     315.55        0.7013         2.196      13
   3   -193.4218    309.464        0.1416         0.337      14
   4  -193.41922    313.335        0.1118        -0.389      12
   5  -193.42908    312.749        0.0617        -0.122      12
   6  -193.42958    311.792        0.0484        -0.108      11
   7  -193.43097    311.585        0.0314        -0.052      13

VASP's OSZICAR for Sc2Si2AsF19, on the final 5×5×2 k-mesh:
       N       E                     dE             d eps       ncg     rms          rms(c)
DAV:   1    -0.193512917125E+03   -0.19351E+03   -0.39149E+00  9552   0.199E+01    0.302E+00
DAV:   2    -0.193436587091E+03    0.76330E-01   -0.34292E-01 10816   0.549E+00    0.234E+00
DAV:   3    -0.193430203491E+03    0.63836E-02   -0.65367E-02 11052   0.229E+00    0.119E+00
DAV:   4    -0.193430393823E+03   -0.19033E-03   -0.12210E-02 10872   0.118E+00    0.212E-01
DAV:   5    -0.193430143469E+03    0.25035E-03   -0.31493E-03 11408   0.561E-01    0.104E-01
DAV:   6    -0.193430091727E+03    0.51742E-04   -0.44478E-04 11160   0.200E-01    0.363E-02
DAV:   7    -0.193430051211E+03    0.40515E-04   -0.38024E-05  7528   0.116E-01    0.169E-02
DAV:   8    -0.193430017409E+03    0.33802E-04   -0.39270E-05  7832   0.848E-02    0.824E-03
DAV:   9    -0.193430008803E+03    0.86061E-05   -0.47608E-05  6528   0.599E-02    0.715E-03
DAV:  10    -0.193430011545E+03   -0.27414E-05   -0.26808E-05  6728   0.420E-02
   1 F= -.19343001E+03 E0= -.19343001E+03  d E =-.706643E-38

ScSi2F11, as DFT relaxed it:
P1; a 4.995, b 5.083, c 13.721, α 87.3, β 87.4, γ 90.0
Sc 0.334 0.432 0.592
Sc 0.653 0.759 0.409
Si 0.811 0.913 0.661
Si 0.179 0.280 0.339
Si 0.381 0.490 0.882
Si 0.858 0.921 0.098
F 0.841 0.903 0.777
F 0.150 0.289 0.223
F 0.676 0.442 0.505
F 0.312 0.750 0.496
F 0.912 0.073 0.359
F 0.078 0.120 0.640
F 0.450 0.490 0.330
F 0.010 0.643 0.647
F 0.539 0.703 0.670
F 0.978 0.551 0.352
F 0.781 0.925 0.536
F 0.206 0.267 0.464
F 0.594 0.172 0.664
F 0.396 0.020 0.336
F 0.168 0.882 0.093
F 0.238 0.378 0.792
F 0.682 0.412 0.871
F 0.743 0.810 0.201
F 0.735 0.760 0.017
F 0.340 0.795 0.879
F 0.773 0.214 0.084
F 0.249 0.364 0.978
Sc has 7 F at 2.03–2.12 Å; Si has 4 or 6 F at 1.56–1.73 Å.

The relaxation of ScSi2F11 on the coarser k-mesh, printed by the script:
step   energy/eV  volume/Å³  force/(eV/Å)  pressure/GPa  cycles
   1  -225.25595    363.868        0.4685         1.512      11
   2  -225.26406    356.942        0.4806         2.007      13
   3  -225.31497    352.506        0.2259         0.928      13
   4  -225.33722    348.244        0.1929        -0.171      13
   5   -225.3411    348.364        0.1141        -0.377      10
   6  -225.34451     347.77         0.098        -0.295      12
   7   -225.3435    347.166        0.1678        -0.033      13
   8  -225.34733    347.608        0.0368          0.05      13

VASP's OSZICAR for ScSi2F11, on the final 5×5×2 k-mesh:
       N       E                     dE             d eps       ncg     rms          rms(c)
DAV:   1    -0.225461446773E+03   -0.22546E+03   -0.46556E+00 11189   0.195E+01    0.405E+00
DAV:   2    -0.225357816104E+03    0.10363E+00   -0.43192E-01 12256   0.585E+00    0.314E+00
DAV:   3    -0.225348147367E+03    0.96687E-02   -0.81040E-02 12332   0.241E+00    0.137E+00
DAV:   4    -0.225347519495E+03    0.62787E-03   -0.15094E-02 12192   0.118E+00    0.242E-01
DAV:   5    -0.225347071105E+03    0.44839E-03   -0.26034E-03 12322   0.410E-01    0.886E-02
DAV:   6    -0.225346949659E+03    0.12145E-03   -0.29817E-04 10640   0.159E-01    0.340E-02
DAV:   7    -0.225346799104E+03    0.15056E-03   -0.74073E-05  9380   0.185E-01    0.112E-02
DAV:   8    -0.225346744449E+03    0.54654E-04   -0.18826E-04 11360   0.154E-01    0.104E-02
DAV:   9    -0.225346738893E+03    0.55565E-05   -0.84926E-05  9291   0.932E-02    0.112E-02
DAV:  10    -0.225346744013E+03   -0.51201E-05   -0.51017E-05  8224   0.560E-02
   1 F= -.22534674E+03 E0= -.22534674E+03  d E =-.251801E-13

ScF3, as DFT relaxed it:
Pm-3m; a 4.020, b 4.020, c 4.020, α 90.0, β 90.0, γ 90.0
Sc 1a 0.000 0.000 0.000
F 3d 0.500 0.000 0.000
Sc has 6 F at 2.01 Å.

The relaxation of ScF3 on the coarser k-mesh, printed by the script:
step  energy/eV  volume/Å³  force/(eV/Å)  pressure/GPa  cycles
   1   -39.0897     65.407             0        -0.666       8
   2  -39.09026      64.97             0         0.003      13

VASP's OSZICAR for ScF3, on the final 6×6×6 k-mesh:
       N       E                     dE             d eps       ncg     rms          rms(c)
DAV:   1    -0.391117551084E+02   -0.39112E+02   -0.61079E-01  1632   0.141E+01    0.864E-01
DAV:   2    -0.390919097210E+02    0.19845E-01   -0.29354E-02  2064   0.333E+00    0.335E-01
DAV:   3    -0.390914314848E+02    0.47824E-03   -0.44104E-03  1808   0.729E-01    0.169E-01
DAV:   4    -0.390912907561E+02    0.14073E-03   -0.81112E-04  2288   0.373E-01    0.416E-02
DAV:   5    -0.390912131799E+02    0.77576E-04   -0.10429E-04  2256   0.118E-01    0.235E-02
DAV:   6    -0.390912134330E+02   -0.25310E-06   -0.15143E-05  2304   0.779E-02    0.347E-03
DAV:   7    -0.390912011156E+02    0.12317E-04   -0.58757E-07  1248   0.807E-03    0.146E-03
DAV:   8    -0.390911990050E+02    0.21106E-05   -0.19186E-07  1312   0.615E-03    0.175E-04
DAV:   9    -0.390911986259E+02    0.37914E-06   -0.67068E-08  1008   0.404E-03
   1 F= -.39091199E+02 E0= -.39091199E+02  d E =-.122802E-53

The lowest states of the two searches for Sc2SiF10, in the potential:
group  atoms  Å³/atom  meV/atom
C2221     26    12.39       0.0
P21/c     26    12.72       0.3
P21/c     26    12.72       0.3
P-1       26    12.37       3.6
F-43m     26    12.80       4.7
C2/m      13    14.35       6.6
C2/m      13    14.35       6.6
P21/c     26    13.10       7.8
P21/c     26    13.10       7.8
C2221     26    12.55      12.9
P1        26    12.82      14.4
P21       26    12.42      19.5

The lowest of them:
P21; a 5.490, b 5.204, c 11.604, α 90.0, β 103.6, γ 90.0
Sc 2a 0.432 0.020 0.365
Sc 2a 0.746 0.519 0.991
Si 2a 0.913 0.520 0.328
F 2a 0.162 0.019 0.824
F 2a 0.659 0.520 0.817
F 2a 0.691 0.288 0.320
F 2a 0.500 0.269 0.500
F 2a 0.128 0.751 0.320
F 2a 0.928 0.848 0.000
F 2a 0.309 0.252 0.680
F 2a 0.429 0.690 0.000
F 2a 0.016 0.020 0.530
F 2a 0.872 0.787 0.680
Sc has 6 or 7 F at 1.96–2.14 Å; Si has 6 F at 1.61–1.71 Å.

The lowest states of the two searches for Sc3SiF13, in the potential:
group  atoms  Å³/atom  meV/atom
P63mc     34    12.73       0.0
P31c      34    12.73       0.0
P31m      17    12.94       2.7
P31m      17    12.93       2.7
P21/m     34    14.26       4.0
P1        34    12.91       4.2
P-1       34    13.11       4.2
Cmc21     34    12.66       4.3
Cmc21     34    12.65       4.3
P-1       34    12.36       4.5
P-1       34    13.07       5.7
P-1       34    13.17       7.2

The lowest of them:
P63mc; a 7.875, b 7.875, c 8.061, α 90.0, β 90.0, γ 120.0
Sc 6c 0.000 0.500 0.693
Si 2a 0.000 0.000 0.996
F 6c 0.483 0.966 0.443
F 6c 0.109 0.891 0.441
F 6c 0.784 0.568 0.665
F 6c 0.217 0.434 0.718
F 2a 0.000 0.000 0.189
Sc has 6 F at 2.02–2.04 Å; Si has 4 F at 1.55 Å.

The lowest states of the two searches for Sc3Si2F17, in the potential:
group  atoms  Å³/atom  meV/atom
P1        44    11.83       0.0
P1        22    12.31       0.4
Cc        44    11.83       2.1
Cc        44    11.67       3.3
P-1       44    12.46       4.1
P1        44    11.79       4.6
P-1       44    11.80       5.4
P1        44    12.28       5.9
C2        22    12.66       7.3
P1        44    11.84       7.6
P1        44    11.85       8.0
P1        44    12.46       8.3

The lowest of them:
P1; a 5.105, b 7.366, c 14.184, α 82.4, β 89.4, γ 79.9
Sc 0.600 0.167 0.914
Sc 0.702 0.834 0.554
Sc 0.280 0.553 0.721
Sc 0.109 0.159 0.416
Sc 0.193 0.837 0.053
Sc 0.770 0.549 0.223
Si 0.870 0.215 0.664
Si 0.743 0.655 0.898
Si 0.367 0.208 0.164
Si 0.246 0.643 0.401
F 0.774 0.419 0.925
F 0.706 0.884 0.865
F 0.317 0.020 0.951
F 0.538 0.708 0.662
F 0.709 0.043 0.645
F 0.542 0.680 0.991
F 0.149 0.076 0.683
F 0.808 0.191 0.785
F 0.362 0.014 0.513
F 0.942 0.624 0.805
F 0.012 0.662 0.965
F 0.469 0.651 0.832
F 0.332 0.337 0.828
F 0.567 0.363 0.653
F 0.919 0.263 0.545
F 0.043 0.741 0.629
F 0.011 0.403 0.676
F 0.282 0.407 0.428
F 0.208 0.873 0.370
F 0.818 0.018 0.452
F 0.938 0.724 0.136
F 0.183 0.052 0.141
F 0.968 0.663 0.467
F 0.634 0.056 0.178
F 0.311 0.174 0.285
F 0.858 0.022 0.007
F 0.520 0.620 0.334
F 0.442 0.656 0.493
F 0.058 0.629 0.306
F 0.847 0.330 0.330
F 0.079 0.370 0.157
F 0.416 0.267 0.045
F 0.451 0.723 0.158
F 0.532 0.380 0.182
Sc has 7 F at 1.94–2.27 Å; Si has 6 F at 1.60–1.73 Å.

The lowest states of the two searches for ScSi2F11, in the potential:
group  atoms  Å³/atom  meV/atom
P1        28    12.99       0.0
P1        28    12.96       0.0
P1        28    13.10       0.7
P1        28    13.08       0.7
P-1       28    13.08       0.8
P-1       28    13.05       0.8
P1        28    12.80       1.3
P1        28    13.90       1.8
P1        28    13.37       1.8
P1        28    13.01       1.9
P1        28    13.01       1.9
P1        56    12.96       2.1

The lowest of them:
P1; a 5.019, b 5.074, c 14.314, α 92.9, β 91.9, γ 90.2
Sc 0.665 0.564 0.586
Sc 0.345 0.241 0.412
Si 0.186 0.085 0.653
Si 0.822 0.719 0.344
Si 0.614 0.520 0.879
Si 0.153 0.075 0.105
F 0.165 0.086 0.764
F 0.845 0.721 0.234
F 0.329 0.562 0.502
F 0.681 0.243 0.496
F 0.068 0.948 0.363
F 0.940 0.858 0.634
F 0.572 0.489 0.336
F 0.966 0.338 0.644
F 0.438 0.315 0.661
F 0.044 0.468 0.353
F 0.208 0.083 0.534
F 0.802 0.722 0.464
F 0.422 0.846 0.651
F 0.585 0.958 0.346
F 0.848 0.123 0.099
F 0.736 0.626 0.789
F 0.312 0.582 0.876
F 0.265 0.180 0.203
F 0.287 0.229 0.028
F 0.664 0.219 0.880
F 0.222 0.779 0.091
F 0.751 0.661 0.967
Sc has 7 F at 2.03–2.11 Å; Si has 4 or 6 F at 1.55–1.72 Å.

The lowest states of the two searches for Sc2Si2AsF19, in the potential:
group  atoms  Å³/atom  meV/atom
P1        24    13.41       0.0
P1        24    12.96       0.4
P1        48    13.93       0.7
P1        24    14.64       1.0
P1        24    14.97       1.3
P1        48    14.74       1.4
P1        48    14.31       4.8
P1        48    14.41       5.6
P1        48    15.22       6.7
P1        48    14.44       7.4
P1        48    14.35       7.4
Pc        48    14.10       8.7

The lowest of them:
P1; a 5.492, b 5.535, c 11.018, α 85.2, β 87.2, γ 74.8
Sc 0.166 0.186 0.500
Sc 0.755 0.758 0.644
Si 0.355 0.346 0.737
Si 0.973 0.911 0.989
As 0.356 0.249 0.230
F 0.852 0.192 0.952
F 0.392 0.381 0.581
F 0.876 0.480 0.535
F 0.159 0.171 0.703
F 0.072 0.352 0.165
F 0.455 0.889 0.543
F 0.983 0.865 0.130
F 0.244 0.832 0.932
F 0.813 0.754 0.935
F 0.218 0.036 0.330
F 0.607 0.083 0.734
F 0.103 0.611 0.724
F 0.472 0.476 0.158
F 0.615 0.141 0.318
F 0.557 0.532 0.743
F 0.317 0.315 0.880
F 0.228 0.444 0.355
F 0.462 0.028 0.130
F 0.933 0.969 0.538
Sc has 6 or 7 F at 1.97–2.23 Å; Si has 4 or 6 F at 1.55–1.73 Å; As has 6 F at 1.67–1.84 Å.

The lowest states of the two searches for Sc3Si2AsF22, in the potential:
group  atoms  Å³/atom  meV/atom
P1        28    15.35       0.0
P1        56    15.35       0.0
P1        28    15.29       0.1
P1        56    15.44       0.7
P1        56    15.55       0.8
P1        56    15.50       1.1
P1        56    15.49       1.2
P1        56    15.50       1.2
P1        56    15.36       1.2
P1        28    15.75       1.7
P1        28    15.44       2.3
P1        56    15.92       2.5

The lowest of them:
P1; a 5.223, b 7.963, c 10.855, α 102.1, β 95.4, γ 100.6
Sc 0.369 0.295 0.566
Sc 0.062 0.615 0.573
Sc 0.670 0.973 0.533
Si 0.806 0.284 0.938
Si 0.302 0.774 0.922
As 0.760 0.718 0.266
F 0.531 0.173 0.940
F 0.965 0.175 0.850
F 0.223 0.913 0.025
F 0.763 0.447 0.886
F 0.106 0.755 0.797
F 0.273 0.595 0.959
F 0.583 0.522 0.184
F 0.200 0.428 0.455
F 0.919 0.918 0.373
F 0.856 0.808 0.601
F 0.356 0.814 0.577
F 0.630 0.831 0.169
F 0.512 0.745 0.364
F 0.027 0.710 0.192
F 0.727 0.452 0.579
F 0.961 0.342 0.074
F 0.551 0.152 0.667
F 0.270 0.497 0.686
F 0.014 0.152 0.575
F 0.895 0.614 0.379
F 0.476 0.109 0.434
F 0.585 0.830 0.892
Sc has 6 or 7 F at 1.98–2.28 Å; Si has 4 F at 1.54–1.58 Å; As has 6 F at 1.68–1.78 Å.

The lowest states of the two searches for ScSiAsF12, in the potential:
group  atoms  Å³/atom  meV/atom
P1        60    15.47       0.0
P1        60    15.02       7.3
P1        60    15.27       7.4
P1        60    15.12       7.6
P1        60    15.35       7.6
P1        60    15.45       7.7
P1        60    14.04      12.8
P1        60    14.04      13.0
P1        60    14.06      13.4
P1        60    14.10      13.7
P1        60    14.24      13.8
P1        60    14.19      13.9

The lowest of them:
P1; a 5.531, b 11.083, c 15.891, α 73.4, β 83.6, γ 87.7
Sc 0.406 0.028 0.455
Sc 0.903 0.773 0.466
Sc 0.405 0.528 0.456
Sc 0.908 0.282 0.446
Si 0.147 0.913 0.894
Si 0.663 0.139 0.019
Si 0.037 0.496 0.834
Si 0.781 0.556 0.076
As 0.513 0.793 0.667
As 0.299 0.264 0.244
As 0.562 0.283 0.665
As 0.246 0.770 0.246
F 0.341 0.807 0.898
F 0.787 0.780 0.592
F 0.467 0.944 0.584
F 0.796 0.275 0.574
F 0.917 0.184 0.029
F 0.581 0.027 0.099
F 0.894 0.447 0.042
F 0.025 0.278 0.319
F 0.124 0.185 0.199
F 0.344 0.112 0.326
F 0.251 0.818 0.724
F 0.391 0.197 0.621
F 0.687 0.873 0.711
F 0.113 0.894 0.181
F 0.237 0.407 0.178
F 0.561 0.239 0.187
F 0.153 0.901 0.460
F 0.668 0.914 0.425
F 0.144 0.141 0.486
F 0.220 0.028 0.814
F 0.135 0.955 0.980
F 0.894 0.866 0.885
F 0.475 0.248 0.012
F 0.658 0.154 0.450
F 0.283 0.455 0.872
F 0.692 0.158 0.730
F 0.746 0.389 0.683
F 0.368 0.730 0.600
F 0.961 0.668 0.050
F 0.733 0.508 0.179
F 0.677 0.096 0.933
F 0.014 0.779 0.338
F 0.365 0.635 0.331
F 0.417 0.858 0.288
F 0.446 0.420 0.581
F 0.577 0.651 0.734
F 0.334 0.305 0.738
F 0.444 0.325 0.311
F 0.062 0.664 0.231
F 0.473 0.748 0.173
F 0.676 0.426 0.415
F 0.650 0.649 0.466
F 0.134 0.629 0.497
F 0.081 0.545 0.732
F 0.923 0.605 0.870
F 0.861 0.383 0.861
F 0.538 0.599 0.037
F 0.160 0.406 0.446
Sc has 6 F at 1.99–2.06 Å; Si has 4 F at 1.55–1.56 Å; As has 6 F at 1.67–1.86 Å.

The lowest states of the two searches for ScAs4F23, in the potential:
group  atoms  Å³/atom  meV/atom
P1        56    14.43       0.0
P1        56    13.44       0.4
P1        28    13.48       0.4
P1        28    13.48       0.4
P1        28    13.60       0.5
P1        28    13.93       0.9
P1        28    13.58       1.3
P1        56    13.79       1.8
P1        28    13.84       2.4
P1        56    13.72       2.6
P1        28    13.85       2.8
P1        28    13.88       3.8

The lowest of them:
P1; a 9.386, b 9.991, c 10.000, α 60.8, β 82.0, γ 81.9
Sc 0.772 0.407 0.477
Sc 0.271 0.975 0.906
As 0.649 0.014 0.726
As 0.269 0.200 0.048
As 0.979 0.720 0.145
As 0.479 0.648 0.224
As 0.149 0.220 0.512
As 0.777 0.553 0.698
As 0.794 0.230 0.201
As 0.297 0.698 0.729
F 0.310 0.567 0.668
F 0.811 0.172 0.068
F 0.825 0.995 0.674
F 0.421 0.261 0.930
F 0.098 0.619 0.078
F 0.600 0.579 0.124
F 0.324 0.163 0.494
F 0.931 0.440 0.757
F 0.089 0.070 0.509
F 0.582 0.794 0.169
F 0.704 0.498 0.878
F 0.193 0.380 0.991
F 0.594 0.010 0.575
F 0.084 0.671 0.288
F 0.857 0.064 0.337
F 0.617 0.261 0.202
F 0.900 0.371 0.099
F 0.403 0.592 0.869
F 0.362 0.834 0.564
F 0.120 0.704 0.757
F 0.778 0.297 0.342
F 0.955 0.273 0.554
F 0.710 0.392 0.695
F 0.199 0.192 0.891
F 0.285 0.837 0.798
F 0.453 0.056 0.774
F 0.145 0.096 0.720
F 0.376 0.762 0.059
F 0.849 0.711 0.665
F 0.345 0.172 0.202
F 0.645 0.222 0.603
F 0.878 0.555 0.265
F 0.840 0.583 0.505
F 0.182 0.361 0.546
F 0.381 0.498 0.280
F 0.878 0.771 0.998
F 0.335 0.006 0.080
F 0.677 0.048 0.869
F 0.084 0.888 0.023
F 0.587 0.531 0.391
F 0.625 0.827 0.843
F 0.116 0.121 0.154
F 0.865 0.831 0.204
F 0.366 0.709 0.332
F 0.126 0.337 0.325
F 0.621 0.655 0.621
Sc has 7 F at 2.01–2.12 Å; As has 5 or 6 F at 1.65–1.87 Å.
